# Thermoelectric transport: CsPoF3, polymorph S3

The nominal charges in CsPoF3 are Cs +1, Po +2 and F -1.

Seebeck coefficient from the bands alone at 300 K, by net doping, for S3 with a gap of 3.26 eV, in μV/K (VASP, r²SCAN without spin–orbit coupling; BoltzTraP2; ± is the largest change with a tenth of the k-points left out)
| State | Carriers | 10¹⁸ per cm³ | 10¹⁹ | 10²⁰ | 10¹⁹, with the rate following the density of states |
| --- | --- | --- | --- | --- | --- |
| S3 | holes | +646 | +447 ± 1 | +246 | +470 |
| S3 | electrons (too heavy for band transport) | −651 | −452 ± 1 | −250 | −452 |

No power factor or zT
Neither is given for holes and electrons, since their scattering wasn't calculated.
